# Ordering by a cluster expansion and Monte Carlo: Na2Li2TiSiF12

DFT here is VASP in r²SCAN+rVV10.

## The cells

The lattice of Na2Li2TiSiF12 (F2), in its primitive cell (Å, degrees and fractional coordinates), with the shared sites' fillings Si 0.5, Ti 0.5
P-31c; a 4.999, b 4.999, c 9.588, α 90.0, β 90.0, γ 120.0
Li 0.667 0.333 0.750
Li 0.333 0.667 0.250
F 0.386 0.037 0.355
F 0.963 0.350 0.355
F 0.650 0.614 0.355
F 0.386 0.350 0.145
F 0.963 0.614 0.145
F 0.650 0.037 0.145
F 0.614 0.963 0.645
F 0.037 0.650 0.645
F 0.350 0.386 0.645
F 0.614 0.650 0.855
F 0.037 0.386 0.855
F 0.350 0.963 0.855
Na 0.000 0.000 0.500
Na 0.000 0.000 0.000
Si/Ti 0.333 0.667 0.750
Si/Ti 0.667 0.333 0.250

The last line of VASP's OSZICAR on the fine mesh, in eV for the primitive cell
O1, 36 atoms: 1 F= -.26840408E+03 E0= -.26840408E+03  d E =-.170164E-35
O2, 54 atoms: 1 F= -.40259427E+03 E0= -.40259427E+03  d E =-.943223E-22
O3, 54 atoms: 1 F= -.40258824E+03 E0= -.40258824E+03  d E =-.188935E-25
O4, 36 atoms: 1 F= -.26839213E+03 E0= -.26839213E+03  d E =-.966039E-15
O5, 54 atoms: 1 F= -.40258618E+03 E0= -.40258618E+03  d E =-.163381E-22
O6, 54 atoms: 1 F= -.40258099E+03 E0= -.40258099E+03  d E =-.221254E-37
O8, 54 atoms: 1 F= -.40257973E+03 E0= -.40257973E+03  d E =-.297645E-17
O9, 54 atoms: 1 F= -.40257405E+03 E0= -.40257405E+03  d E =-.490080E-22
O10, 54 atoms: 1 F= -.40257245E+03 E0= -.40257245E+03  d E =-.405409E-34
O11, 54 atoms: 1 F= -.40254715E+03 E0= -.40254715E+03  d E =-.350068E-21
O12, 36 atoms: 1 F= -.26836462E+03 E0= -.26836462E+03  d E =-.173092E-19

Orderings in DFT, in meV per atom from the lowest. Those without an earlier name are named O with their rank
| Ordering | Atoms | Space group | Volume (Å³/atom) | Gap in r²SCAN+rVV10 (eV) | DFT | Predicted with it left out |
| --- | --- | --- | --- | --- | --- | --- |
| O1 | 36 | P2/c | 11.33 | 5.474 | 0.00 | −0.20 |
| O2 | 54 | P1 | 11.33 | 5.420 | 0.22 | 0.38 |
| O3 | 54 | P1 | 11.33 | 5.406 | 0.33 | 0.20 |
| O4 | 36 | P-1 | 11.33 | 5.440 | 0.33 | 0.44 |
| O5 | 54 | P1 | 11.33 | 5.417 | 0.37 | 0.45 |
| O6 | 54 | C2 | 11.32 | 5.397 | 0.47 | 0.51 |
| S19 | 54 | C2 | 11.34 | 5.405 | 0.47 | 0.50 |
| O8 | 54 | C2 | 11.34 | 5.399 | 0.49 | 0.50 |
| O9 | 54 | P1 | 11.33 | 5.381 | 0.59 | 0.64 |
| O10 | 54 | P1 | 11.33 | 5.397 | 0.62 | 0.73 |
| O11 | 54 | P1 | 11.34 | 5.330 | 1.09 | 0.96 |
| O12 | 36 | P2/c | 11.34 | 5.371 | 1.10 | 0.80 |
| F2-2 | 18 | P312 | 11.35 | 5.471 | 1.21 | 0.79 |

## The lowest new orderings as DFT relaxed them

O1: a 4.986, b 8.645, c 9.461, α 90.0, β 90.0, γ 90.0
Li 0.251 0.923 0.250
Li 0.749 0.077 0.750
F 0.398 0.054 0.648
F 0.385 0.776 0.648
F 0.971 0.922 0.647
F 0.100 0.054 0.852
F 0.115 0.776 0.852
F 0.528 0.922 0.853
F 0.602 0.946 0.352
F 0.615 0.224 0.352
F 0.029 0.078 0.353
F 0.900 0.946 0.148
F 0.885 0.224 0.148
F 0.472 0.078 0.147
Na 0.252 0.242 0.498
Na 0.248 0.242 0.002
Si 0.751 0.083 0.250
Si 0.249 0.917 0.750
Li 0.751 0.410 0.250
Li 0.249 0.590 0.750
F 0.917 0.566 0.639
F 0.883 0.255 0.638
F 0.440 0.427 0.639
F 0.582 0.566 0.861
F 0.617 0.255 0.862
F 0.060 0.427 0.860
F 0.083 0.434 0.361
F 0.117 0.745 0.362
F 0.560 0.573 0.361
F 0.418 0.434 0.139
F 0.383 0.745 0.138
F 0.940 0.573 0.140
Na 0.748 0.758 0.502
Na 0.752 0.758 0.998
Ti 0.250 0.584 0.250
Ti 0.750 0.416 0.750
Energy 0.00 meV per atom.

O4: a 4.986, b 8.645, c 10.699, α 113.8, β 103.5, γ 90.0
Li 0.127 0.465 0.249
Li 0.877 0.547 0.747
F 0.179 0.517 0.647
F 0.188 0.797 0.647
F 0.604 0.652 0.645
F 0.580 0.622 0.851
F 0.561 0.899 0.850
F 0.150 0.752 0.852
F 0.852 0.494 0.361
F 0.813 0.186 0.361
F 0.371 0.358 0.358
F 0.405 0.386 0.138
F 0.435 0.073 0.137
F 0.881 0.245 0.138
Na 0.250 0.249 0.500
Na 0.504 0.513 0.002
Ti 0.625 0.289 0.247
Si 0.377 0.706 0.748
Li 0.624 0.953 0.253
Li 0.373 0.034 0.751
F 0.648 0.006 0.640
F 0.687 0.314 0.639
F 0.128 0.141 0.642
F 0.095 0.113 0.862
F 0.065 0.426 0.864
F 0.618 0.255 0.862
F 0.322 0.982 0.353
F 0.312 0.703 0.353
F 0.897 0.848 0.355
F 0.921 0.878 0.150
F 0.939 0.600 0.150
F 0.350 0.748 0.149
Na 0.750 0.750 0.500
Na 0.996 0.986 0.998
Si 0.124 0.793 0.252
Ti 0.875 0.210 0.753
Energy 0.33 meV per atom.

O12: a 4.988, b 8.643, c 9.471, α 90.0, β 90.0, γ 90.0
Li 0.499 0.158 0.749
Li 1.000 0.324 0.249
F 0.364 0.026 0.351
F 0.778 0.171 0.353
F 0.351 0.305 0.351
F 0.222 0.171 0.146
F 0.649 0.305 0.148
F 0.636 0.025 0.149
F 0.132 0.496 0.638
F 0.690 0.321 0.640
F 0.168 0.186 0.638
F 0.309 0.321 0.860
F 0.830 0.186 0.862
F 0.867 0.495 0.862
Na 0.999 0.000 0.500
Na 0.999 1.000 1.000
Ti 1.000 0.335 0.750
Si 0.500 0.167 0.250
Li 0.999 0.676 0.750
Li 0.499 0.842 0.251
F 0.867 0.504 0.362
F 0.309 0.679 0.360
F 0.830 0.813 0.362
F 0.690 0.679 0.140
F 0.168 0.814 0.138
F 0.132 0.504 0.138
F 0.635 0.974 0.648
F 0.221 0.829 0.646
F 0.648 0.695 0.649
F 0.777 0.829 0.853
F 0.350 0.695 0.851
F 0.363 0.974 0.851
Na 0.499 0.499 0.500
Na 0.499 0.500 1.000
Si 0.499 0.832 0.750
Ti 0.999 0.665 0.250
Energy 1.10 meV per atom.

## Every temperature

Canonical Monte Carlo (mchammer), cooling 16 boxes of 12×12×6 cells with 1728 shared sites, for about 79 kept sweeps at each temperature. Energies are from the lowest ordering in DFT, and ± is the standard error over the boxes. Vibrations are left out. The random limit has 0.50 meV per atom (± 0.10 over refits, for its height over the lowest ordering's fitted energy), and an entropy of 0.0770 k per atom, from which the rest is integrated. Its error grows on cooling, and can take it below zero
| T (K) | Energy (meV/atom) | Heat capacity (k per shared site) | Entropy (k/atom) | Free energy (meV/atom) |
| --- | --- | --- | --- | --- |
| 40000 | 0.50 ± 0.00 | 0.000 ± 0.000 | 0.0770 | −264.97 |
| 16000 | 0.50 ± 0.00 | 0.000 ± 0.000 | 0.0770 | −105.68 |
| 9000 | 0.50 ± 0.00 | 0.000 ± 0.000 | 0.0770 | −59.23 |
| 6000 | 0.50 ± 0.00 | 0.000 ± 0.000 | 0.0770 | −39.32 |
| 4000 | 0.50 ± 0.00 | 0.000 ± 0.000 | 0.0770 | −26.05 |
| 3000 | 0.50 ± 0.00 | 0.000 ± 0.000 | 0.0770 | −19.41 |
| 2400 | 0.50 ± 0.00 | 0.000 ± 0.000 | 0.0770 | −15.43 |
| 2000 | 0.49 ± 0.00 | 0.001 ± 0.000 | 0.0770 | −12.77 |
| 1700 | 0.49 ± 0.00 | 0.001 ± 0.000 | 0.0770 | −10.78 |
| 1450 | 0.49 ± 0.00 | 0.001 ± 0.000 | 0.0770 | −9.13 |
| 1200 | 0.49 ± 0.00 | 0.001 ± 0.000 | 0.0769 | −7.47 |
| 1050 | 0.48 ± 0.00 | 0.002 ± 0.000 | 0.0769 | −6.47 |
| 900 | 0.48 ± 0.00 | 0.003 ± 0.000 | 0.0769 | −5.48 |
| 780 | 0.48 ± 0.00 | 0.004 ± 0.000 | 0.0768 | −4.69 |
| 680 | 0.47 ± 0.00 | 0.005 ± 0.000 | 0.0768 | −4.02 |
| 600 | 0.47 ± 0.00 | 0.006 ± 0.000 | 0.0767 | −3.50 |
| 520 | 0.46 ± 0.00 | 0.008 ± 0.000 | 0.0766 | −2.97 |
| 450 | 0.46 ± 0.00 | 0.010 ± 0.000 | 0.0764 | −2.51 |
| 390 | 0.45 ± 0.00 | 0.014 ± 0.001 | 0.0762 | −2.11 |
| 340 | 0.44 ± 0.00 | 0.017 ± 0.001 | 0.0760 | −1.78 |
| 300 | 0.44 ± 0.00 | 0.022 ± 0.001 | 0.0757 | −1.52 |
| 260 | 0.43 ± 0.00 | 0.029 ± 0.001 | 0.0753 | −1.26 |
| 225 | 0.41 ± 0.00 | 0.041 ± 0.001 | 0.0747 | −1.03 |
| 195 | 0.40 ± 0.00 | 0.055 ± 0.002 | 0.0740 | −0.84 |
| 170 | 0.39 ± 0.00 | 0.068 ± 0.002 | 0.0731 | −0.68 |
| 145 | 0.37 ± 0.00 | 0.087 ± 0.003 | 0.0717 | −0.53 |
| 125 | 0.35 ± 0.00 | 0.114 ± 0.004 | 0.0699 | −0.41 |
| 105 | 0.32 ± 0.00 | 0.173 ± 0.005 | 0.0671 | −0.29 |
| 98 | 0.31 ± 0.00 | 0.202 ± 0.005 | 0.0656 | −0.25 |
| 94 | 0.30 ± 0.00 | 0.231 ± 0.005 | 0.0646 | −0.22 |
| 90 | 0.29 ± 0.00 | 0.266 ± 0.004 | 0.0634 | −0.20 |
| 86 | 0.28 ± 0.00 | 0.332 ± 0.009 | 0.0619 | −0.18 |
| 83 | 0.27 ± 0.00 | 0.458 ± 0.011 | 0.0602 | −0.17 |
| 79 | 0.19 ± 0.01 | 4.046 ± 0.420 | 0.0488 | −0.15 |
| 75 | 0.09 ± 0.00 | 1.515 ± 0.071 | 0.0338 | −0.13 |
| 71 | 0.04 ± 0.00 | 1.102 ± 0.069 | 0.0257 | −0.12 |
| 68 | 0.01 ± 0.00 | 0.785 ± 0.028 | 0.0213 | −0.12 |
| 64 | −0.02 ± 0.00 | 0.578 ± 0.028 | 0.0164 | −0.11 |
| 62 | −0.03 ± 0.00 | 0.498 ± 0.021 | 0.0144 | −0.11 |
| 60 | −0.04 ± 0.00 | 0.486 ± 0.043 | 0.0125 | −0.10 |
| 50 | −0.07 ± 0.00 | 0.135 ± 0.012 | 0.0056 | −0.10 |
| 40 | −0.09 ± 0.00 | 0.039 ± 0.008 | 0.0021 | −0.09 |

Order of Si/Ti in those boxes. α is the Warren–Cowley parameter of a shell, with its number of neighbours: negative where unlike neighbours are commoner than by chance. The strongest wave's share of the occupations' variance, and the correlation beyond a quarter of the box along each axis (a root mean square), are near 0 without long-range order
| T (K) | α at 5.00 Å (6) | α at 5.60 Å (6) | α at 7.50 Å (6) | α at 8.66 Å (6) | α at 9.02 Å (12) | Strongest wave | Far along a | Far along b | Far along c |
| --- | --- | --- | --- | --- | --- | --- | --- | --- | --- |
| 40000 | −0.001 | 0.000 | −0.001 | 0.000 | 0.000 | 0.010 | 0.02 | 0.03 | 0.03 |
| 16000 | 0.000 | 0.000 | −0.001 | 0.001 | 0.000 | 0.010 | 0.03 | 0.03 | 0.03 |
| 9000 | −0.002 | 0.003 | −0.001 | −0.001 | −0.001 | 0.010 | 0.03 | 0.03 | 0.02 |
| 6000 | −0.001 | 0.005 | −0.002 | −0.003 | 0.000 | 0.010 | 0.03 | 0.03 | 0.03 |
| 4000 | −0.003 | 0.004 | −0.003 | 0.000 | 0.000 | 0.010 | 0.02 | 0.03 | 0.02 |
| 3000 | −0.003 | 0.007 | −0.006 | −0.001 | −0.001 | 0.010 | 0.03 | 0.03 | 0.03 |
| 2400 | −0.004 | 0.008 | −0.005 | −0.002 | 0.000 | 0.010 | 0.02 | 0.02 | 0.02 |
| 2000 | −0.002 | 0.011 | −0.005 | −0.001 | 0.000 | 0.010 | 0.03 | 0.03 | 0.03 |
| 1700 | −0.003 | 0.014 | −0.006 | −0.002 | −0.001 | 0.010 | 0.03 | 0.02 | 0.02 |
| 1450 | −0.007 | 0.017 | −0.008 | 0.000 | −0.002 | 0.011 | 0.02 | 0.03 | 0.03 |
| 1200 | −0.006 | 0.019 | −0.008 | −0.001 | 0.000 | 0.010 | 0.03 | 0.03 | 0.03 |
| 1050 | −0.007 | 0.023 | −0.011 | −0.001 | −0.001 | 0.010 | 0.03 | 0.03 | 0.03 |
| 900 | −0.008 | 0.025 | −0.010 | −0.003 | −0.002 | 0.010 | 0.02 | 0.03 | 0.03 |
| 780 | −0.010 | 0.030 | −0.016 | −0.004 | −0.001 | 0.011 | 0.03 | 0.03 | 0.03 |
| 680 | −0.011 | 0.033 | −0.017 | −0.001 | 0.000 | 0.011 | 0.03 | 0.02 | 0.03 |
| 600 | −0.015 | 0.037 | −0.020 | −0.003 | −0.002 | 0.010 | 0.03 | 0.02 | 0.03 |
| 520 | −0.016 | 0.044 | −0.022 | −0.005 | −0.002 | 0.011 | 0.03 | 0.03 | 0.03 |
| 450 | −0.017 | 0.049 | −0.027 | −0.005 | −0.002 | 0.011 | 0.03 | 0.03 | 0.03 |
| 390 | −0.019 | 0.058 | −0.031 | −0.004 | −0.002 | 0.011 | 0.03 | 0.02 | 0.03 |
| 340 | −0.021 | 0.066 | −0.035 | −0.006 | −0.002 | 0.011 | 0.03 | 0.03 | 0.03 |
| 300 | −0.023 | 0.074 | −0.041 | −0.008 | −0.002 | 0.011 | 0.03 | 0.03 | 0.03 |
| 260 | −0.027 | 0.085 | −0.049 | −0.010 | −0.004 | 0.011 | 0.03 | 0.03 | 0.03 |
| 225 | −0.030 | 0.094 | −0.058 | −0.011 | −0.004 | 0.011 | 0.03 | 0.03 | 0.03 |
| 195 | −0.035 | 0.109 | −0.070 | −0.016 | −0.005 | 0.012 | 0.03 | 0.03 | 0.03 |
| 170 | −0.039 | 0.123 | −0.082 | −0.020 | −0.006 | 0.012 | 0.03 | 0.03 | 0.03 |
| 145 | −0.043 | 0.141 | −0.099 | −0.027 | −0.006 | 0.013 | 0.03 | 0.03 | 0.03 |
| 125 | −0.052 | 0.160 | −0.121 | −0.034 | −0.006 | 0.015 | 0.03 | 0.03 | 0.03 |
| 105 | −0.063 | 0.182 | −0.156 | −0.048 | −0.004 | 0.019 | 0.03 | 0.03 | 0.04 |
| 98 | −0.069 | 0.191 | −0.174 | −0.054 | −0.002 | 0.021 | 0.03 | 0.03 | 0.04 |
| 94 | −0.072 | 0.197 | −0.185 | −0.058 | 0.000 | 0.024 | 0.03 | 0.03 | 0.05 |
| 90 | −0.078 | 0.202 | −0.201 | −0.065 | 0.003 | 0.027 | 0.04 | 0.04 | 0.06 |
| 86 | −0.083 | 0.209 | −0.220 | −0.073 | 0.008 | 0.033 | 0.04 | 0.04 | 0.07 |
| 83 | −0.091 | 0.214 | −0.244 | −0.080 | 0.016 | 0.044 | 0.05 | 0.05 | 0.10 |
| 79 | −0.152 | 0.231 | −0.433 | −0.141 | 0.104 | 0.304 | 0.30 | 0.30 | 0.34 |
| 75 | −0.223 | 0.256 | −0.656 | −0.215 | 0.204 | 0.617 | 0.62 | 0.62 | 0.62 |
| 71 | −0.256 | 0.275 | −0.762 | −0.252 | 0.247 | 0.743 | 0.74 | 0.74 | 0.74 |
| 68 | −0.273 | 0.285 | −0.814 | −0.270 | 0.267 | 0.802 | 0.80 | 0.80 | 0.80 |
| 64 | −0.290 | 0.297 | −0.867 | −0.288 | 0.287 | 0.861 | 0.86 | 0.86 | 0.86 |
| 62 | −0.297 | 0.302 | −0.888 | −0.295 | 0.294 | 0.884 | 0.88 | 0.88 | 0.88 |
| 60 | −0.303 | 0.307 | −0.906 | −0.301 | 0.301 | 0.903 | 0.90 | 0.90 | 0.90 |
| 50 | −0.322 | 0.323 | −0.966 | −0.322 | 0.322 | 0.965 | 0.97 | 0.97 | 0.97 |
| 40 | −0.330 | 0.330 | −0.989 | −0.330 | 0.330 | 0.989 | 0.99 | 0.99 | 0.99 |

The three sizes side by side, as 6×6×4 / 6×12×4 / 12×12×6 cells, with about 1618 / 580 / 79 kept sweeps at each temperature. A larger box whose energy stays above a smaller one's may have fallen out of equilibrium, and its entropy is then too high
| T (K) | Energy (meV/atom) | Heat capacity (k per shared site) | Strongest wave of Si/Ti |
| --- | --- | --- | --- |
| 40000 | 0.50 / 0.50 / 0.50 | 0.00 / 0.00 / 0.00 | 0.05 / 0.03 / 0.01 |
| 16000 | 0.50 / 0.50 / 0.50 | 0.00 / 0.00 / 0.00 | 0.05 / 0.03 / 0.01 |
| 9000 | 0.50 / 0.50 / 0.50 | 0.00 / 0.00 / 0.00 | 0.05 / 0.03 / 0.01 |
| 6000 | 0.50 / 0.50 / 0.50 | 0.00 / 0.00 / 0.00 | 0.05 / 0.03 / 0.01 |
| 4000 | 0.50 / 0.50 / 0.50 | 0.00 / 0.00 / 0.00 | 0.05 / 0.03 / 0.01 |
| 3000 | 0.50 / 0.50 / 0.50 | 0.00 / 0.00 / 0.00 | 0.05 / 0.03 / 0.01 |
| 2400 | 0.50 / 0.50 / 0.50 | 0.00 / 0.00 / 0.00 | 0.05 / 0.03 / 0.01 |
| 2000 | 0.49 / 0.49 / 0.49 | 0.00 / 0.00 / 0.00 | 0.05 / 0.03 / 0.01 |
| 1700 | 0.49 / 0.49 / 0.49 | 0.00 / 0.00 / 0.00 | 0.05 / 0.03 / 0.01 |
| 1450 | 0.49 / 0.49 / 0.49 | 0.00 / 0.00 / 0.00 | 0.05 / 0.03 / 0.01 |
| 1200 | 0.49 / 0.49 / 0.49 | 0.00 / 0.00 / 0.00 | 0.05 / 0.03 / 0.01 |
| 1050 | 0.48 / 0.48 / 0.48 | 0.00 / 0.00 / 0.00 | 0.05 / 0.03 / 0.01 |
| 900 | 0.48 / 0.48 / 0.48 | 0.00 / 0.00 / 0.00 | 0.05 / 0.03 / 0.01 |
| 780 | 0.48 / 0.48 / 0.48 | 0.00 / 0.00 / 0.00 | 0.05 / 0.03 / 0.01 |
| 680 | 0.47 / 0.47 / 0.47 | 0.00 / 0.00 / 0.00 | 0.05 / 0.03 / 0.01 |
| 600 | 0.47 / 0.47 / 0.47 | 0.01 / 0.01 / 0.01 | 0.05 / 0.03 / 0.01 |
| 520 | 0.47 / 0.46 / 0.46 | 0.01 / 0.01 / 0.01 | 0.05 / 0.03 / 0.01 |
| 450 | 0.46 / 0.46 / 0.46 | 0.01 / 0.01 / 0.01 | 0.05 / 0.03 / 0.01 |
| 390 | 0.45 / 0.45 / 0.45 | 0.01 / 0.01 / 0.01 | 0.05 / 0.03 / 0.01 |
| 340 | 0.44 / 0.44 / 0.44 | 0.02 / 0.02 / 0.02 | 0.05 / 0.03 / 0.01 |
| 300 | 0.44 / 0.44 / 0.44 | 0.02 / 0.02 / 0.02 | 0.05 / 0.03 / 0.01 |
| 260 | 0.43 / 0.43 / 0.43 | 0.03 / 0.03 / 0.03 | 0.05 / 0.03 / 0.01 |
| 225 | 0.41 / 0.41 / 0.41 | 0.04 / 0.04 / 0.04 | 0.05 / 0.03 / 0.01 |
| 195 | 0.40 / 0.40 / 0.40 | 0.05 / 0.05 / 0.05 | 0.05 / 0.03 / 0.01 |
| 170 | 0.39 / 0.39 / 0.39 | 0.07 / 0.07 / 0.07 | 0.05 / 0.03 / 0.01 |
| 145 | 0.37 / 0.37 / 0.37 | 0.09 / 0.09 / 0.09 | 0.06 / 0.03 / 0.01 |
| 125 | 0.35 / 0.35 / 0.35 | 0.13 / 0.12 / 0.11 | 0.06 / 0.04 / 0.02 |
| 105 | 0.32 / 0.32 / 0.32 | 0.20 / 0.19 / 0.17 | 0.07 / 0.05 / 0.02 |
| 98 | 0.30 / 0.30 / 0.31 | 0.26 / 0.23 / 0.20 | 0.09 / 0.05 / 0.02 |
| 94 | 0.29 / 0.30 / 0.30 | 0.32 / 0.26 / 0.23 | 0.10 / 0.06 / 0.02 |
| 90 | 0.28 / 0.28 / 0.29 | 0.42 / 0.34 / 0.27 | 0.12 / 0.07 / 0.03 |
| 86 | 0.26 / 0.27 / 0.28 | 0.71 / 0.48 / 0.33 | 0.15 / 0.08 / 0.03 |
| 83 | 0.23 / 0.25 / 0.27 | 1.15 / 0.82 / 0.46 | 0.21 / 0.12 / 0.04 |
| 79 | 0.16 / 0.19 / 0.19 | 2.02 / 2.56 / 4.05 | 0.43 / 0.30 / 0.30 |
| 75 | 0.08 / 0.08 / 0.09 | 1.58 / 1.79 / 1.51 | 0.63 / 0.62 / 0.62 |
| 71 | 0.03 / 0.03 / 0.04 | 1.09 / 1.02 / 1.10 | 0.75 / 0.75 / 0.74 |
| 68 | 0.01 / 0.01 / 0.01 | 0.85 / 0.80 / 0.79 | 0.81 / 0.81 / 0.80 |
| 64 | −0.02 / −0.02 / −0.02 | 0.59 / 0.63 / 0.58 | 0.87 / 0.86 / 0.86 |
| 62 | −0.03 / −0.03 / −0.03 | 0.55 / 0.54 / 0.50 | 0.89 / 0.89 / 0.88 |
| 60 | −0.04 / −0.04 / −0.04 | 0.50 / 0.48 / 0.49 | 0.91 / 0.91 / 0.90 |
| 50 | −0.08 / −0.08 / −0.07 | 0.20 / 0.22 / 0.14 | 0.98 / 0.97 / 0.97 |
| 40 | −0.09 / −0.09 / −0.09 | 0.03 / 0.06 / 0.04 | 1.00 / 1.00 / 0.99 |
